# Local structure and the atoms' vibrations: NaTi3Al3Br4Cl18, polymorph S424

The nominal charges in NaTi3Al3Br4Cl18 are Na +1, Ti +4, Al +3, Br -1 and Cl -1.

Local structure and the atoms' vibrations of polymorph S424: near contacts, from the learned potential's harmonic phonons
| Pair | Contacts in the primitive cell | Mean length (Å) | Static variance (Å²) | Thermal σ² at 20 K (Å²) | At 300 K | Range of lengths (Å) | Range of σ² at 300 K |
| --- | --- | --- | --- | --- | --- | --- | --- |
| Na–Cl | 12 | 2.806 | 0.0049 | 0.0080 | 0.0280 | 2.717 to 2.943 | 0.0189 to 0.0475 |
| Al–Cl | 24 | 2.153 | 0.0065 | 0.0024 | 0.0032 | 2.064 to 2.296 | 0.0023 to 0.0053 |
| Ti–Cl | 16 | 2.172 | 0.0002 | 0.0018 | 0.0022 | 2.154 to 2.206 | 0.0021 to 0.0025 |
| Ti–Br | 8 | 2.309 | 0.0000 | 0.0015 | 0.0023 | 2.301 to 2.317 | 0.0022 to 0.0023 |

The atoms' vibrations in S424, where β is the reduced partition function ratio for a nominal isotope one unit heavier than the element's mean mass
| Element | Kinetic energy at 300 K (meV) | Mean force constant (N/m) | 1000 ln β per mass unit at 300 K | At 600 K |
| --- | --- | --- | --- | --- |
| Na | 40.49 | 32 | 2.75 | 0.70 |
| Al | 50.44 | 275 | 16.12 | 4.32 |
| Cl | 42.18 | 102 | 3.61 | 0.95 |
| Ti | 47.75 | 368 | 7.10 | 1.88 |
| Br | 40.12 | 89 | 0.64 | 0.17 |

Limits and warnings
The motion is harmonic, so the peaks are symmetric. These values have no error bar of their own.
With the force constants interpolated between the supercell's own wave vectors, S424 has imaginary modes down to 0.07i THz, which are left out of any sum that meets them. At q = (0, 0, 1/6) in the conventional cell's reciprocal axes, interpolation gives 0.07i THz, and a supercell that holds that wave vector gives 0.14 THz. So that mode is an artefact of the interpolation.
In S424 54% of the rms force at 300 K isn't harmonic, so its values at that temperature and above are rough.
No separate long-range electric term is added to the phonons, so the splitting of longitudinal from transverse optical modes is missing at Γ and rough near it.

Wall time and hardware
The phonons, the pair distributions and the neutron spectra together, in the learned potential, for S424 (58 atoms in the cell): 64 s on one H100 and 20 CPU cores, both shared with up to five other calculations.
